# The study of a defect in HSE06 for S1: PoPtO3

Its other runs
| Program | Run | Functional | Cutoff or basis | Atoms | k-mesh | Charge | Energy (eV) | Levels round the gap (eV) |
| --- | --- | --- | --- | --- | --- | --- | --- | --- |
| VASP | supercell | pbesol | 300 eV | 80 | one point |  | −480.02140 | 6.235 6.250 7.863 7.993 |
| VASP | supercell | pbesol | 300 eV | 80 | one point | -2 | −467.28628 | 6.174 6.624 7.766 7.865 |
| VASP | supercell | pbesol | 300 eV | 80 | one point |  | −480.36454 | 6.067 6.141 6.490 7.783 |
| VASP | supercell | pbesol | 300 eV | 80 | one point |  | −480.36450 | 6.068 6.140 6.492 7.783 |
| VASP | supercell | pbesol | 300 eV | 80 | one point |  | −480.35878 | 6.069 6.140 6.485 7.783 |
| VASP | supercell | pbesol | 300 eV | 80 | one point | -1 | −473.89068 | 6.144 6.457 7.774 7.872; 6.093 6.158 6.588 7.782 |
| VASP | supercell | pbesol | 300 eV | 80 | one point | -1 | −473.89116 | 6.144 6.459 7.776 7.872; 6.092 6.158 6.591 7.783 |
| VASP | supercell | r2scan+rvv10 | 420 eV | 80 | one point |  | −2110.67772 | 5.747 5.874 7.840 7.954 |
| VASP | supercell | r2scan+rvv10 | 420 eV | 80 | one point | -2 | −2094.83791 | 5.786 6.308 7.799 7.877 |
| VASP | supercell | r2scan+rvv10 | 420 eV | 80 | one point |  | −2107.33087 | 5.712 5.732 6.228 7.809 |
| VASP | supercell | r2scan+rvv10 | 420 eV | 80 | one point | -1 | −2101.16705 | 5.729 6.122 7.809 7.888; 5.732 5.767 6.371 7.818 |
| VASP | supercell distorted for a carrier | pbesol | 300 eV | 80 | one point | -2 | −467.10260 | 6.234 6.848 7.776 7.869 |
| VASP | supercell distorted for a carrier | pbesol | 300 eV | 80 | one point | -2 | −467.10875 | 6.245 6.854 7.779 7.868 |
| VASP | supercell distorted for a carrier | pbesol | 300 eV | 80 | one point | -2 | −467.10398 | 6.238 6.847 7.778 7.875 |
| VASP | supercell distorted for a carrier | pbesol | 300 eV | 80 | one point | -2 | −467.12429 | 6.234 6.844 7.780 7.869 |
| VASP | supercell distorted for a carrier | pbesol | 300 eV | 80 | one point | -2 | −466.31528 | 6.343 6.693 7.765 7.857 |
| VASP | supercell distorted for a carrier | r2scan+rvv10 | 420 eV | 80 | one point | -2 | −2094.64243 | 5.844 6.556 7.811 7.883 |
| VASP | supercell | pbesol | 300 eV | 80 | one point | -2 | −467.28662 | 6.173 6.628 7.766 7.864 |
| VASP | supercell | hse06 | 420 eV | 80 | one point |  | −566.82325 | 5.007 5.201 6.085 8.125 |
| VASP | supercell | hse06 | 420 eV | 80 | one point | -1 | −560.88806 | 5.163 5.611 8.114 8.175; 5.072 5.229 6.303 8.123 |
| VASP | supercell | hse06 | 420 eV | 80 | one point |  | −567.33554 | 5.001 5.344 8.156 8.247 |
| VASP | supercell | hse06 | 420 eV | 80 | one point | -2 | −554.74759 | 5.208 5.817 8.092 8.155 |
